# Powder patterns and thermal motion: KAsPo3, polymorph S5

DFT here is VASP in r²SCAN+rVV10.

The nominal charges in KAsPo3 are K +1, As +5 and Po -2.

Conventional cell of polymorph S5 in DFT, without thermal expansion
| Space group | a (Å) | b | c | α (°) | β | γ |
| --- | --- | --- | --- | --- | --- | --- |
| P1 | 6.559 | 9.464 | 12.932 | 106.5 | 96.1 | 101.9 |

Its highest X-ray peaks from 2θ = 3.1° to 70°, simulated for a wavelength of 1.5406 Å and lines 0.12° wide, each given by the reflection that adds the most at its top, and how far PET-MAD's own cell would shift that
| h k l | d (Å) | 2θ (°) | Peak's height (highest = 100) | Shift in 2θ (°) |
| --- | --- | --- | --- | --- |
| 0 0 2 | 6.102 | 14.50 | 39 | −0.54 |
| 0 1 2 | 4.405 | 20.14 | 100 | −1.12 |
| −2 1 1 | 3.182 | 28.02 | 72 | 0.32 |
| 0 3 −2 | 3.042 | 29.34 | 81 | −0.47 |
| 0 2 −4 | 2.985 | 29.91 | 48 | −0.22 |
| 2 0 1 | 2.936 | 30.42 | 48 | −0.29 |

Limits and warnings
Texture, absorption, anomalous scattering and diffuse scattering are left out.
No thermal factors or expansion could be calculated for S5, since too many of its interpolated phonons in PET-MAD are imaginary.
No neutron scattering length is tabulated for Po in pymatgen, so there is no neutron pattern.

Potential
The potential here is PET-MAD (pet-mad-s v1.6.0), an open one that learned r²SCAN and covers these elements. It has no spin–orbit coupling, and no bar covers that. Po is given a mass of 208.98, and the heat and damage of radioactive decay are left out.


DFT did not finish relaxing S5, so its peaks' angles, and their shifts in PET-MAD's cell, are for a cell that isn't at DFT's
  minimum.